# Piezoelectricity, polarisation and second harmonics: Ce2Zn3Te4F6, polymorph S1

The nominal charges in Ce2Zn3Te4F6 are Ce +4, Zn +2, Te -2 and F -1.

## Strained cells

The point group 1 has no inversion centre, so a strain can polarise the crystal. The relaxed cell was strained in each of the six ways, in both senses, with the atoms held at their fractional places. Each cell gave its polarisation as a Berry phase, its stress and its forces, in r²SCAN+rVV10 with a Hubbard U of 3.59 eV on Ce in our DFT code, on a mesh of 5×3×3 k-points. Shears are engineering strains, and a positive stress is a tension. The phases are along the cell's three vectors, in cycles, and only their changes mean anything. For each cell our DFT code printed the axis, the mesh, and the electronic, ionic and total phases, and returned the stress in GPa, as xx, yy, zz, yz, xz and xy, and the forces in eV/Å:

```
strain xx +1%
b1 5×3×3 0.44314279 341.95977798 342.40292078
b2 5×3×3 0.09065757 331.90839397 331.99905154
b3 5×3×3 0.91453942 332.08566328 333.00020269
stress 1.3829 0.3118 0.4738 -0.1273 -0.0022 0.0008
F1 -0.01910 0.04342 0.02255
F2 0.00184 -0.01491 -0.01052
F3 -0.00606 -0.04824 -0.02680
F4 -0.02156 -0.04322 -0.01953
F5 0.02314 -0.04067 -0.02416
F6 0.02309 -0.04220 -0.02328
F7 -0.02179 0.04383 0.01965
F8 -0.01594 -0.04610 -0.02099
F9 0.00206 0.04516 0.01922
F10 0.01388 0.00802 0.00141
F11 -0.03500 -0.04980 -0.01850
F12 -0.00523 0.04976 0.02379
F13 -0.03442 0.05099 0.01655
F14 0.00160 -0.04662 -0.01774
F15 0.01399 0.00178 0.00864
F16 0.00043 -0.02767 -0.00348
F17 0.01416 -0.00847 -0.00153
F18 0.01375 -0.05010 -0.01512
F19 0.00070 0.02768 0.00311
F20 0.02096 0.04417 0.02107
F21 0.02274 0.03996 0.02441
F22 0.00224 0.01513 0.01110
F23 0.01489 0.04850 0.01707
F24 0.01419 -0.00185 -0.00835
Zn1 0.06976 0.00317 -0.01261
Zn2 0.07803 0.00110 -0.01368
Zn3 0.04154 0.00408 0.01894
Zn4 0.01592 0.00148 0.00721
Zn5 -0.03285 -0.03624 0.03453
Zn6 0.07709 -0.00127 0.01317
Zn7 0.04173 -0.00392 -0.01902
Zn8 0.02197 0.02763 -0.00287
Zn9 -0.03289 0.03609 -0.03462
Zn10 0.02191 -0.02793 0.00362
Zn11 0.01605 -0.00124 -0.00747
Zn12 0.07074 -0.00344 0.01242
Te1 0.00651 0.05431 -0.01414
Te2 -0.01174 -0.01228 -0.00369
Te3 -0.08854 -0.00466 -0.02631
Te4 -0.05996 -0.00390 -0.00127
Te5 0.09859 0.04756 -0.03289
Te6 0.03939 -0.06718 0.02279
Te7 -0.09208 -0.02121 0.00214
Te8 -0.01174 0.01246 0.00366
Te9 -0.09340 0.02085 -0.00218
Te10 0.03995 0.06697 -0.02306
Te11 -0.12028 0.01194 -0.00819
Te12 0.09899 -0.04750 0.03315
Te13 -0.06006 0.00430 0.00138
Te14 -0.12091 -0.01269 0.00863
Te15 -0.08838 0.00529 0.02666
Te16 0.00611 -0.05356 0.01408
Ce1 0.01138 0.01781 0.00851
Ce2 0.00292 0.00772 0.00906
Ce3 0.00167 0.01229 -0.00722
Ce4 0.00230 -0.00697 -0.00535
Ce5 0.01076 -0.00718 -0.00865
Ce6 0.00927 -0.01760 -0.00900
Ce7 0.00715 0.00740 0.00438
Ce8 -0.00149 -0.01224 0.00934

strain xx -1%
b1 5×3×3 0.48532243 341.95977798 342.44510042
b2 5×3×3 0.09064693 331.90839397 331.99904091
b3 5×3×3 0.91458153 332.08566328 333.00024481
stress -1.5050 -0.3330 -0.5138 0.1381 0.0018 -0.0007
F1 0.01267 -0.04836 -0.02368
F2 -0.00212 0.01524 0.01090
F3 -0.00063 0.05157 0.02799
F4 0.01395 0.04721 0.02184
F5 -0.01718 0.04509 0.02484
F6 -0.01448 0.04671 0.02323
F7 0.01473 -0.04922 -0.02079
F8 0.01200 0.04984 0.02234
F9 0.00548 -0.05081 -0.02211
F10 -0.01518 -0.00843 -0.00170
F11 0.04461 0.05482 0.02051
F12 -0.00089 -0.05339 -0.02633
F13 0.04404 -0.05665 -0.01818
F14 0.00572 0.05239 0.01930
F15 -0.01367 -0.00110 -0.00797
F16 -0.00092 0.02828 0.00333
F17 -0.01444 0.00757 0.00151
F18 -0.02261 0.05420 0.01775
F19 -0.00068 -0.02829 -0.00385
F20 -0.01271 -0.04842 -0.02253
F21 -0.01634 -0.04354 -0.02535
F22 -0.00198 -0.01501 -0.01091
F23 -0.02423 -0.05286 -0.01976
F24 -0.01483 0.00151 0.00850
Zn1 -0.08460 -0.00582 0.01425
Zn2 -0.09275 -0.00376 0.01514
Zn3 -0.05375 -0.00258 -0.02077
Zn4 -0.02525 -0.00147 -0.00942
Zn5 0.03711 0.04085 -0.03947
Zn6 -0.09286 0.00301 -0.01526
Zn7 -0.05349 0.00277 0.02096
Zn8 -0.02434 -0.03147 0.00364
Zn9 0.03684 -0.04101 0.03921
Zn10 -0.02413 0.03099 -0.00277
Zn11 -0.02483 0.00179 0.00897
Zn12 -0.08481 0.00594 -0.01432
Te1 -0.01149 -0.05711 0.01405
Te2 0.02093 0.01151 0.00441
Te3 0.08938 0.00431 0.03045
Te4 0.07189 0.00424 0.00137
Te5 -0.09889 -0.04935 0.03399
Te6 -0.03579 0.07269 -0.02313
Te7 0.10659 0.02199 -0.00085
Te8 0.02090 -0.01176 -0.00379
Te9 0.10678 -0.02240 0.00090
Te10 -0.03538 -0.07294 0.02271
Te11 0.13531 -0.01547 0.01008
Te12 -0.09846 0.04986 -0.03444
Te13 0.07175 -0.00392 -0.00170
Te14 0.13597 0.01491 -0.00998
Te15 0.08993 -0.00381 -0.03004
Te16 -0.01145 0.05781 -0.01383
Ce1 -0.01141 -0.01276 -0.00590
Ce2 -0.00554 -0.01483 -0.01165
Ce3 -0.00340 -0.01987 0.00618
Ce4 -0.00310 0.01368 0.00998
Ce5 -0.01181 0.01540 0.01205
Ce6 -0.00978 0.01313 0.00525
Ce7 -0.00703 -0.01368 -0.01031
Ce8 0.00062 0.02085 -0.00484

strain yy +1%
b1 5×3×3 0.47774629 341.95977798 342.43752427
b2 5×3×3 0.09065766 331.90839397 331.99905163
b3 5×3×3 0.91455867 332.08566328 333.00022195
stress 0.3084 1.0277 0.4740 -0.0945 -0.0003 -0.0001
F1 -0.00272 0.06525 -0.01088
F2 0.01623 -0.13127 0.01142
F3 -0.00774 -0.06755 -0.00476
F4 -0.01264 -0.06630 -0.00269
F5 0.01018 -0.06170 0.00717
F6 -0.00233 -0.04899 0.01793
F7 -0.01315 0.06380 0.00200
F8 -0.00091 -0.06435 0.01161
F9 0.01178 0.06657 0.00732
F10 0.00816 0.06256 0.00361
F11 0.00817 -0.06278 -0.01444
F12 -0.00812 0.06662 0.00319
F13 0.00891 0.06115 0.01436
F14 0.01225 -0.06563 -0.00731
F15 0.01175 0.02291 0.02582
F16 0.00120 -0.13822 -0.01089
F17 0.00704 -0.06313 -0.00408
F18 -0.00373 -0.06221 -0.00699
F19 -0.00028 0.13820 0.01065
F20 -0.00306 0.04800 -0.01938
F21 0.00951 0.06370 -0.00671
F22 0.01732 0.13162 -0.01060
F23 -0.00345 0.06304 0.00722
F24 0.01327 -0.02232 -0.02559
Zn1 -0.03088 0.00830 0.02909
Zn2 -0.03409 0.00770 0.02768
Zn3 -0.03952 -0.01374 -0.04762
Zn4 -0.03024 -0.00748 -0.04367
Zn5 -0.00978 0.04210 0.03987
Zn6 -0.03507 -0.00710 -0.02790
Zn7 -0.03927 0.01391 0.04768
Zn8 0.01040 -0.03805 -0.03709
Zn9 -0.00991 -0.04211 -0.04001
Zn10 0.01043 0.03788 0.03806
Zn11 -0.03004 0.00793 0.04307
Zn12 -0.03011 -0.00897 -0.02939
Te1 -0.02749 0.09661 -0.04237
Te2 0.03710 0.03247 0.05407
Te3 -0.03386 0.09130 0.04418
Te4 0.03065 0.06870 0.04885
Te5 0.05073 -0.01726 -0.05350
Te6 -0.00545 -0.04753 0.03305
Te7 0.02315 -0.01045 0.05581
Te8 0.03694 -0.03313 -0.05341
Te9 0.02218 0.01040 -0.05572
Te10 -0.00508 0.04735 -0.03337
Te11 0.01737 0.02602 -0.04937
Te12 0.05107 0.01777 0.05336
Te13 0.03047 -0.06821 -0.04910
Te14 0.01698 -0.02681 0.04988
Te15 -0.03354 -0.09083 -0.04380
Te16 -0.02758 -0.09658 0.04201
Ce1 0.01053 -0.01349 -0.05272
Ce2 -0.01209 0.03818 -0.03306
Ce3 0.00317 0.05950 0.00939
Ce4 -0.00013 -0.02343 -0.00131
Ce5 -0.01100 -0.03723 0.03301
Ce6 0.01236 0.01347 0.05267
Ce7 -0.00122 0.02322 0.00095
Ce8 0.00513 -0.05934 -0.00726

strain yy -1%
b1 5×3×3 0.45161739 341.95977798 342.41139537
b2 5×3×3 0.09064605 331.90839397 331.99904002
b3 5×3×3 0.91456004 332.08566328 333.00022332
stress -0.3363 -1.1052 -0.5102 0.1027 -0.0002 0.0002
F1 0.00303 -0.06772 0.01295
F2 -0.01754 0.13901 -0.01712
F3 0.00829 0.06789 0.00281
F4 0.01226 0.06935 0.00125
F5 -0.01165 0.06478 -0.01076
F6 0.00443 0.04994 -0.02100
F7 0.01333 -0.06811 0.00069
F8 0.00380 0.06535 -0.01337
F9 -0.01165 -0.06919 -0.00748
F10 -0.01059 -0.06367 0.00023
F11 -0.00916 0.06494 0.01309
F12 0.00937 -0.06709 -0.00267
F13 -0.00996 -0.06384 -0.01263
F14 -0.01247 0.06820 0.00624
F15 -0.01222 -0.02549 -0.02150
F16 -0.00167 0.14459 0.00701
F17 -0.00829 0.06282 -0.00004
F18 0.00434 0.06420 0.00614
F19 0.00044 -0.14461 -0.00764
F20 0.00469 -0.04848 0.02098
F21 -0.01050 -0.06605 0.01006
F22 -0.01816 -0.13892 0.01682
F23 0.00363 -0.06538 -0.00639
F24 -0.01494 0.02534 0.02218
Zn1 0.03338 -0.01248 -0.03172
Zn2 0.03709 -0.01177 -0.03229
Zn3 0.04345 0.01680 0.05397
Zn4 0.03501 0.00960 0.04846
Zn5 0.01086 -0.05094 -0.04517
Zn6 0.03702 0.01009 0.03183
Zn7 0.04365 -0.01662 -0.05392
Zn8 -0.01198 0.04425 0.04203
Zn9 0.01068 0.05064 0.04498
Zn10 -0.01188 -0.04488 -0.04139
Zn11 0.03536 -0.00949 -0.04858
Zn12 0.03340 0.01312 0.03178
Te1 0.02487 -0.09806 0.04572
Te2 -0.04202 -0.03769 -0.05715
Te3 0.03379 -0.09980 -0.04785
Te4 -0.03178 -0.07725 -0.05241
Te5 -0.05296 0.02214 0.05711
Te6 0.00954 0.04732 -0.03397
Te7 -0.02554 0.00697 -0.05910
Te8 -0.04188 0.03835 0.05703
Te9 -0.02570 -0.00770 0.05904
Te10 0.01015 -0.04762 0.03360
Te11 -0.01842 -0.02808 0.05580
Te12 -0.05245 -0.02211 -0.05713
Te13 -0.03184 0.07746 0.05246
Te14 -0.01802 0.02756 -0.05577
Te15 0.03417 0.10047 0.04821
Te16 0.02460 0.09952 -0.04519
Ce1 -0.01050 0.01562 0.05219
Ce2 0.01084 -0.03884 0.03916
Ce3 -0.00481 -0.06091 -0.00556
Ce4 -0.00105 0.02749 -0.00074
Ce5 0.01212 0.03900 -0.03827
Ce6 -0.01322 -0.01503 -0.05351
Ce7 0.00169 -0.02683 -0.00030
Ce8 -0.00649 0.06187 0.00680

strain zz +1%
b1 5×3×3 0.47517154 341.95977798 342.43494952
b2 5×3×3 0.09064330 331.90839397 331.99903727
b3 5×3×3 0.91454850 332.08566328 333.00021178
stress 0.4765 0.4763 1.3770 -0.1049 0.0004 0.0004
F1 -0.00942 0.04197 0.04438
F2 0.00756 -0.09318 -0.11244
F3 0.00192 -0.03641 -0.03817
F4 -0.00632 -0.02719 -0.06506
F5 0.00716 -0.02415 -0.06711
F6 0.01574 -0.04382 -0.05163
F7 -0.00373 0.02496 0.06655
F8 -0.00717 -0.04113 -0.04291
F9 0.00046 0.03539 0.03355
F10 0.00513 0.02296 0.00216
F11 -0.01529 -0.03007 -0.02048
F12 0.00290 0.03565 0.03586
F13 -0.01649 0.02983 0.02099
F14 -0.00045 -0.03481 -0.03300
F15 0.00326 0.02176 0.05249
F16 0.00036 -0.09434 -0.06097
F17 0.00351 -0.02351 -0.00242
F18 0.01375 -0.03130 -0.02805
F19 -0.00118 0.09401 0.06081
F20 0.01469 0.04231 0.05010
F21 0.00970 0.02553 0.06646
F22 0.01147 0.09309 0.11167
F23 0.01258 0.03115 0.02725
F24 0.00479 -0.02153 -0.05238
Zn1 -0.04921 0.00802 -0.01171
Zn2 -0.04919 -0.00059 -0.02818
Zn3 -0.04064 0.01768 0.03827
Zn4 -0.02675 0.01765 0.04800
Zn5 -0.00356 0.00444 -0.03535
Zn6 -0.04973 0.00047 0.02764
Zn7 -0.04042 -0.01750 -0.03827
Zn8 0.01515 0.00285 0.06054
Zn9 -0.00360 -0.00463 0.03536
Zn10 0.01524 -0.00328 -0.06040
Zn11 -0.02643 -0.01719 -0.04889
Zn12 -0.04864 -0.00823 0.01111
Te1 -0.01485 0.04722 0.04336
Te2 0.03936 -0.01474 -0.02989
Te3 -0.03931 0.01145 0.05806
Te4 0.01950 -0.00361 0.05275
Te5 0.05241 0.02791 0.01784
Te6 0.04610 -0.03889 -0.03289
Te7 0.03288 -0.02306 -0.05551
Te8 0.03946 0.01492 0.03080
Te9 0.03250 0.02262 0.05611
Te10 0.04667 0.03880 0.03258
Te11 0.00097 0.00980 0.04235
Te12 0.05260 -0.02799 -0.01800
Te13 0.01938 0.00401 -0.05262
Te14 0.00062 -0.01050 -0.04217
Te15 -0.03895 -0.01094 -0.05767
Te16 -0.01491 -0.04654 -0.04285
Ce1 0.00639 -0.00628 0.04005
Ce2 -0.00801 0.08329 0.07551
Ce3 -0.00224 0.05772 -0.02477
Ce4 -0.01152 -0.03577 -0.10742
Ce5 -0.00546 -0.08236 -0.07514
Ce6 0.00395 0.00663 -0.03968
Ce7 -0.00438 0.03652 0.10724
Ce8 -0.00038 -0.05705 0.02620

strain zz -1%
b1 5×3×3 0.45454766 341.95977798 342.41432564
b2 5×3×3 0.09066195 331.90839397 331.99905592
b3 5×3×3 0.91457305 332.08566328 333.00023633
stress -0.5108 -0.5078 -1.4996 0.1075 -0.0010 -0.0004
F1 0.01392 -0.04545 -0.04884
F2 -0.00879 0.09960 0.12962
F3 0.00223 0.03741 0.04121
F4 0.00764 0.02711 0.07129
F5 -0.01030 0.02440 0.07137
F6 -0.01909 0.04686 0.05528
F7 0.00538 -0.02619 -0.07164
F8 0.01420 0.04317 0.04748
F9 -0.00402 -0.03845 -0.03824
F10 -0.00537 -0.02848 -0.00945
F11 0.01256 0.03123 0.02373
F12 0.00177 -0.03680 -0.04025
F13 0.01386 -0.03166 -0.02394
F14 -0.00327 0.03785 0.03636
F15 -0.00151 -0.02291 -0.06378
F16 -0.00092 0.10239 0.07254
F17 -0.00245 0.02765 0.00938
F18 -0.01096 0.03255 0.03291
F19 0.00145 -0.10204 -0.07329
F20 -0.01848 -0.04485 -0.05516
F21 -0.01263 -0.02501 -0.07095
F22 -0.01271 -0.09902 -0.12813
F23 -0.01012 -0.03265 -0.03204
F24 -0.00435 0.02304 0.06465
Zn1 0.05386 -0.00773 0.01862
Zn2 0.05376 0.00054 0.03408
Zn3 0.04460 -0.01887 -0.04477
Zn4 0.03162 -0.01935 -0.05902
Zn5 0.00270 -0.00360 0.04558
Zn6 0.05322 -0.00137 -0.03420
Zn7 0.04483 0.01903 0.04487
Zn8 -0.01427 -0.00591 -0.07178
Zn9 0.00242 0.00350 -0.04593
Zn10 -0.01422 0.00557 0.07332
Zn11 0.03184 0.01944 0.05925
Zn12 0.05412 0.00779 -0.01822
Te1 0.01206 -0.04845 -0.05574
Te2 -0.04541 0.01437 0.03769
Te3 0.03939 -0.01193 -0.05774
Te4 -0.02078 0.00353 -0.05202
Te5 -0.05482 -0.02862 -0.02471
Te6 -0.04802 0.04231 0.04081
Te7 -0.03726 0.02372 0.06673
Te8 -0.04555 -0.01465 -0.03810
Te9 -0.03805 -0.02402 -0.06738
Te10 -0.04761 -0.04270 -0.04119
Te11 -0.00069 -0.01164 -0.05253
Te12 -0.05415 0.02930 0.02473
Te13 -0.02090 -0.00320 0.05168
Te14 -0.00033 0.01100 0.05293
Te15 0.03974 0.01256 0.05811
Te16 0.01176 0.04922 0.05533
Ce1 -0.00667 0.00751 -0.04104
Ce2 0.00612 -0.08935 -0.08325
Ce3 0.00039 -0.06099 0.02523
Ce4 0.01214 0.04193 0.11854
Ce5 0.00572 0.08954 0.08369
Ce6 -0.00450 -0.00730 0.03934
Ce7 0.00590 -0.04225 -0.11985
Ce8 -0.00105 0.06133 -0.02312

strain yz +2%
b1 5×3×3 0.46294770 341.95977798 342.42272569
b2 5×3×3 0.09066599 331.90839397 331.99905996
b3 5×3×3 0.91452998 332.08566328 333.00019326
stress -0.2819 -0.2282 -0.2440 0.8325 0.0001 0.0010
F1 0.00149 -0.02405 0.06570
F2 0.01548 0.06209 -0.09678
F3 -0.01346 0.00079 -0.05472
F4 0.00989 0.02134 -0.04367
F5 -0.01962 0.03784 -0.03666
F6 -0.00423 0.03735 -0.07022
F7 0.01203 -0.02240 0.04452
F8 0.00413 0.02326 -0.06708
F9 0.01167 0.00092 0.05045
F10 0.00539 -0.00433 0.02609
F11 0.01998 -0.01648 -0.03672
F12 -0.00970 -0.00117 0.05530
F13 0.01774 0.01607 0.03873
F14 0.00847 -0.00028 -0.05246
F15 0.00542 0.03279 0.02533
F16 -0.00063 0.03389 -0.10163
F17 0.00655 0.00378 -0.02603
F18 -0.01134 -0.00271 -0.04105
F19 0.00159 -0.03350 0.10082
F20 -0.00575 -0.03700 0.07068
F21 -0.01723 -0.03784 0.03503
F22 0.01521 -0.06097 0.09692
F23 -0.01332 0.00252 0.03979
F24 0.00394 -0.03278 -0.02527
Zn1 0.03522 0.04958 -0.04575
Zn2 0.01405 0.03756 -0.03920
Zn3 -0.00737 -0.08983 0.04876
Zn4 -0.00302 -0.09114 0.04123
Zn5 0.01027 0.06211 -0.01572
Zn6 0.01336 -0.03794 0.03950
Zn7 -0.00727 0.09011 -0.04858
Zn8 0.01424 -0.04756 0.01230
Zn9 0.00980 -0.06227 0.01538
Zn10 0.01425 0.04723 -0.01152
Zn11 -0.00244 0.09128 -0.04150
Zn12 0.03569 -0.04997 0.04539
Te1 0.00581 -0.08303 0.14916
Te2 -0.01531 0.11852 -0.02961
Te3 0.05955 0.10876 0.01357
Te4 -0.05853 0.12654 -0.01996
Te5 -0.00900 -0.13099 0.06168
Te6 -0.02305 0.05569 -0.11138
Te7 -0.02733 0.09909 -0.07563
Te8 -0.01517 -0.11790 0.03043
Te9 -0.02811 -0.09938 0.07548
Te10 -0.02303 -0.05577 0.11125
Te11 -0.02702 -0.10520 0.06557
Te12 -0.00862 0.13089 -0.06254
Te13 -0.05869 -0.12643 0.01982
Te14 -0.02767 0.10483 -0.06492
Te15 0.05995 -0.10816 -0.01360
Te16 0.00593 0.08339 -0.14879
Ce1 0.00870 -0.08074 0.04178
Ce2 -0.00193 -0.11070 0.05671
Ce3 0.00645 -0.02314 0.02305
Ce4 -0.00277 0.03552 -0.01133
Ce5 0.00156 0.11054 -0.05612
Ce6 0.00410 0.08128 -0.04178
Ce7 0.00119 -0.03475 0.01147
Ce8 0.00249 0.02289 -0.02166

strain yz -2%
b1 5×3×3 0.46697984 341.95977798 342.42675782
b2 5×3×3 0.09063315 331.90839397 331.99902712
b3 5×3×3 0.91458796 332.08566328 333.00025124
stress 0.2489 0.1666 0.1813 -0.8180 -0.0006 -0.0007
F1 0.00057 0.01939 -0.06138
F2 -0.01723 -0.05136 0.09293
F3 0.01483 0.00204 0.05191
F4 -0.00765 -0.01545 0.04302
F5 0.01522 -0.03191 0.03359
F6 0.00428 -0.03301 0.06412
F7 -0.00892 0.01536 -0.04271
F8 0.00049 -0.02011 0.06316
F9 -0.01285 -0.00560 -0.04954
F10 -0.00662 -0.00241 -0.02336
F11 -0.02195 0.01985 0.03609
F12 0.01198 -0.00177 -0.05391
F13 -0.01991 -0.01990 -0.03771
F14 -0.01017 0.00493 0.05031
F15 -0.00577 -0.03347 -0.02192
F16 0.00003 -0.02152 0.09763
F17 -0.00640 0.00150 0.02299
F18 0.01349 0.00595 0.04113
F19 -0.00128 0.02118 -0.09774
F20 0.00528 0.03317 -0.06624
F21 0.01359 0.03252 -0.03214
F22 -0.01642 0.05070 -0.09253
F23 0.01488 -0.00619 -0.03991
F24 -0.00532 0.03380 0.02272
Zn1 -0.02984 -0.04791 0.03843
Zn2 -0.00919 -0.03546 0.03298
Zn3 0.01383 0.08790 -0.04203
Zn4 0.00955 0.08835 -0.03539
Zn5 -0.01177 -0.06630 0.01055
Zn6 -0.00953 0.03480 -0.03392
Zn7 0.01418 -0.08786 0.04196
Zn8 -0.01178 0.05387 -0.00894
Zn9 -0.01160 0.06614 -0.01054
Zn10 -0.01165 -0.05432 0.00977
Zn11 0.00948 -0.08796 0.03496
Zn12 -0.02949 0.04819 -0.03835
Te1 -0.00311 0.08022 -0.14630
Te2 0.00775 -0.11973 0.02361
Te3 -0.05375 -0.11474 -0.01891
Te4 0.05242 -0.12792 0.01378
Te5 0.00257 0.12950 -0.05408
Te6 0.02017 -0.05306 0.10819
Te7 0.02268 -0.09889 0.07162
Te8 0.00761 0.11910 -0.02389
Te9 0.02234 0.09842 -0.07144
Te10 0.02105 0.05263 -0.10872
Te11 0.02453 0.10155 -0.05409
Te12 0.00305 -0.12885 0.05479
Te13 0.05233 0.12850 -0.01385
Te14 0.02534 -0.10249 0.05394
Te15 -0.05346 0.11527 0.01967
Te16 -0.00361 -0.07905 0.14608
Ce1 -0.00846 0.07919 -0.03775
Ce2 0.00032 0.10618 -0.05818
Ce3 -0.00839 0.01522 -0.02638
Ce4 0.00240 -0.04426 0.01094
Ce5 -0.00086 -0.10495 0.05843
Ce6 -0.00528 -0.07905 0.03644
Ce7 0.00021 0.04398 -0.01242
Ce8 -0.00423 -0.01389 0.02853

strain xz +2%
b1 5×3×3 0.46376168 341.95977798 342.42353967
b2 5×3×3 0.09493526 331.90839397 332.00332923
b3 5×3×3 0.93119739 332.08566328 333.01686067
stress -0.0376 -0.0131 -0.0282 0.0093 0.7797 -0.2210
F1 0.01583 -0.01356 -0.00918
F2 -0.01286 0.01651 0.01357
F3 -0.02592 -0.01555 -0.01474
F4 -0.03321 0.00260 0.00560
F5 -0.03300 -0.00917 0.00825
F6 -0.02242 0.00352 0.01589
F7 0.03052 0.00039 0.00305
F8 -0.00954 -0.00867 -0.00630
F9 0.02894 0.00556 0.00631
F10 0.00248 0.00413 0.00300
F11 -0.02956 -0.00038 -0.00043
F12 0.02871 -0.01588 -0.01675
F13 0.02351 -0.00414 -0.00338
F14 -0.02978 0.00856 0.00814
F15 0.00463 0.01391 0.00354
F16 -0.00905 -0.00136 -0.00317
F17 -0.00299 0.00870 0.00339
F18 -0.02077 0.00337 0.00312
F19 0.00901 -0.00166 -0.00463
F20 0.01824 -0.00230 0.01314
F21 0.03334 -0.01078 0.00609
F22 0.01398 0.01764 0.01635
F23 0.02739 0.00039 -0.00115
F24 -0.00382 0.01612 0.01011
Zn1 -0.01816 0.02099 -0.08812
Zn2 -0.02509 -0.00677 -0.09433
Zn3 0.03099 -0.00079 -0.08290
Zn4 0.01367 -0.00049 -0.07089
Zn5 0.05790 0.00852 0.02062
Zn6 0.02678 -0.01066 -0.10110
Zn7 -0.02947 0.00062 -0.07744
Zn8 -0.01477 -0.01073 0.00503
Zn9 -0.05927 0.00231 0.02631
Zn10 0.01657 -0.00903 0.00149
Zn11 -0.01226 0.00142 -0.06583
Zn12 0.02188 0.01710 -0.09463
Te1 -0.06836 0.00464 -0.02467
Te2 0.00648 -0.01860 0.10730
Te3 -0.01669 0.07862 -0.11226
Te4 0.01485 -0.05033 0.03347
Te5 -0.09045 -0.02059 0.14473
Te6 0.06201 -0.01865 0.11189
Te7 -0.00137 -0.02077 0.06686
Te8 -0.01212 -0.02064 0.09871
Te9 -0.00132 -0.02301 0.06072
Te10 -0.06675 -0.03067 0.11421
Te11 -0.00775 -0.01461 -0.03262
Te12 0.08618 -0.01066 0.14715
Te13 -0.01549 -0.05146 0.02842
Te14 0.00987 -0.01291 -0.03238
Te15 0.02487 0.07674 -0.11058
Te16 0.06561 0.01014 -0.02868
Ce1 -0.00625 0.01122 0.00169
Ce2 0.00433 0.01197 -0.00063
Ce3 -0.00367 0.02148 0.01221
Ce4 -0.01063 0.00700 -0.02549
Ce5 -0.00562 0.01002 -0.00331
Ce6 0.00610 0.01087 0.00930
Ce7 0.01044 0.00425 -0.01823
Ce8 0.00329 0.01554 0.01414

strain xz -2%
b1 5×3×3 0.46387537 341.95977798 342.42365335
b2 5×3×3 0.08637449 331.90839397 331.99476846
b3 5×3×3 0.89792446 332.08566328 332.98358774
stress -0.0297 -0.0130 -0.0311 0.0087 -0.7801 0.2211
F1 -0.01155 0.00932 0.00655
F2 0.01303 -0.01699 -0.01274
F3 0.03092 0.01715 0.01789
F4 0.03328 -0.00031 -0.00003
F5 0.02957 0.01158 -0.00401
F6 0.01907 0.00101 -0.01332
F7 -0.02955 -0.00402 -0.00741
F8 0.01645 0.01162 0.00898
F9 -0.03198 -0.00966 -0.01075
F10 -0.00379 -0.00572 -0.00524
F11 0.02659 0.00283 0.00196
F12 -0.02266 0.01416 0.01258
F13 -0.02675 0.00105 0.00227
F14 0.02609 -0.00462 -0.00526
F15 -0.00443 -0.01460 -0.00589
F16 0.00883 0.00192 0.00278
F17 0.00240 -0.00832 -0.00139
F18 0.02527 -0.00130 -0.00026
F19 -0.00886 0.00108 0.00410
F20 -0.02201 -0.00193 -0.01699
F21 -0.03598 0.00907 -0.01064
F22 -0.01306 -0.01682 -0.01672
F23 -0.02348 -0.00278 -0.00181
F24 0.00334 -0.01518 -0.00722
Zn1 0.02165 -0.01821 0.09426
Zn2 0.02844 0.00980 0.10064
Zn3 -0.02962 -0.00072 0.07777
Zn4 -0.01273 -0.00073 0.06495
Zn5 -0.05908 -0.00265 -0.02638
Zn6 -0.02459 0.00677 0.09417
Zn7 0.03128 0.00124 0.08267
Zn8 0.01690 0.00859 -0.00066
Zn9 0.05776 -0.00846 -0.02091
Zn10 -0.01433 0.01040 -0.00423
Zn11 0.01371 0.00039 0.07099
Zn12 -0.01750 -0.02004 0.08822
Te1 0.06618 -0.00901 0.02922
Te2 -0.01162 0.02046 -0.09850
Te3 0.02426 -0.07599 0.11090
Te4 -0.01579 0.05164 -0.02855
Te5 0.08495 0.01107 -0.14746
Te6 -0.06752 0.03006 -0.11453
Te7 -0.00061 0.02285 -0.06035
Te8 0.00692 0.01868 -0.10686
Te9 -0.00180 0.02021 -0.06717
Te10 0.06223 0.01874 -0.11228
Te11 0.00957 0.01200 0.03209
Te12 -0.09078 0.02079 -0.14469
Te13 0.01428 0.05089 -0.03359
Te14 -0.00807 0.01414 0.03348
Te15 -0.01658 -0.07825 0.11272
Te16 -0.06813 -0.00434 0.02432
Ce1 0.00778 -0.01966 -0.01498
Ce2 -0.00666 -0.00648 0.00550
Ce3 0.00247 -0.01310 -0.00464
Ce4 0.01036 -0.00698 0.01613
Ce5 0.00548 -0.01403 -0.00075
Ce6 -0.00573 -0.00198 0.00306
Ce7 -0.00902 -0.00364 0.02640
Ce8 -0.00484 -0.02299 -0.01840

strain xy +2%
b1 5×3×3 0.46394500 341.95977798 342.42372298
b2 5×3×3 0.10157875 331.90839397 332.00997272
b3 5×3×3 0.91103716 332.08566328 332.99670043
stress -0.0193 -0.0201 -0.0152 0.0082 -0.2212 0.5973
F1 0.05669 -0.01408 -0.01479
F2 -0.02305 0.01674 0.01741
F3 -0.06428 -0.01078 -0.01860
F4 -0.04974 -0.03247 -0.00024
F5 -0.04421 0.00783 -0.00991
F6 -0.05076 -0.00272 0.00132
F7 0.05161 -0.03692 0.00276
F8 -0.05928 -0.00660 -0.01370
F9 0.05526 0.01599 0.00211
F10 0.00538 0.01414 0.00547
F11 -0.05856 0.02241 0.00039
F12 0.06572 -0.01360 -0.01652
F13 0.06040 0.01686 -0.00044
F14 -0.05483 0.02073 0.00082
F15 -0.00063 0.01219 0.00570
F16 -0.04598 0.00009 -0.00671
F17 -0.00753 0.01349 0.00453
F18 -0.06393 -0.02173 -0.00089
F19 0.04556 -0.00485 -0.00678
F20 0.05453 -0.00882 0.00125
F21 0.04151 0.00344 -0.00563
F22 0.02218 0.01398 0.01935
F23 0.06380 -0.02759 -0.00152
F24 -0.00099 0.01159 0.00237
Zn1 0.01417 -0.05638 0.01812
Zn2 0.00636 -0.05766 0.00067
Zn3 -0.00698 -0.08539 0.00721
Zn4 -0.00240 -0.06803 -0.00026
Zn5 -0.06857 -0.04630 -0.01492
Zn6 -0.00523 -0.05705 0.00707
Zn7 0.00897 -0.08672 -0.00088
Zn8 0.03179 0.05060 0.02254
Zn9 0.07462 -0.05194 -0.00867
Zn10 -0.03850 0.05829 0.02218
Zn11 0.00365 -0.06943 -0.00365
Zn12 -0.01427 -0.05503 0.02241
Te1 0.15185 -0.05133 0.02249
Te2 -0.01795 0.08006 -0.01977
Te3 -0.00102 -0.11292 0.06556
Te4 -0.01271 0.04386 -0.04802
Te5 0.10325 0.14626 -0.02120
Te6 -0.16251 0.01563 -0.04083
Te7 -0.06664 0.04703 -0.02214
Te8 0.01493 0.08144 -0.01296
Te9 0.06685 0.04698 -0.01981
Te10 0.17067 0.00255 -0.03313
Te11 0.04284 0.01728 -0.00573
Te12 -0.11075 0.14922 -0.03543
Te13 0.01329 0.04735 -0.04605
Te14 -0.04131 0.01675 -0.01020
Te15 0.00435 -0.11306 0.06801
Te16 -0.15508 -0.03902 0.01056
Ce1 -0.00092 0.03277 0.02023
Ce2 0.02168 -0.00225 0.01089
Ce3 0.03953 0.00657 0.02664
Ce4 -0.02130 0.03375 -0.00408
Ce5 -0.02252 -0.00533 0.01897
Ce6 0.00102 0.04576 0.01330
Ce7 0.02113 0.04236 -0.00676
Ce8 -0.04122 0.00403 0.02990

strain xy -2%
b1 5×3×3 0.46396468 341.95977798 342.42374267
b2 5×3×3 0.07972736 331.90839397 331.98812133
b3 5×3×3 0.91808379 332.08566328 333.00374706
stress -0.0222 -0.0194 -0.0169 0.0065 0.2207 -0.5973
F1 -0.05873 0.00879 0.01588
F2 0.02213 -0.01465 -0.01844
F3 0.06281 0.01429 0.01801
F4 0.04922 0.03795 -0.00020
F5 0.04344 -0.00210 0.00760
F6 0.05369 0.00667 -0.00391
F7 -0.05176 0.02998 -0.00115
F8 0.06003 0.01059 0.01291
F9 -0.05298 -0.02168 -0.00342
F10 -0.00760 -0.01589 -0.00478
F11 0.05908 -0.01816 -0.00019
F12 -0.06652 0.00978 0.01578
F13 -0.05994 -0.02165 0.00059
F14 0.05681 -0.01492 -0.00083
F15 -0.00033 -0.01210 -0.00414
F16 0.04533 0.00375 0.00722
F17 0.00636 -0.01290 -0.00555
F18 0.06510 0.02568 0.00124
F19 -0.04562 0.00103 0.00533
F20 -0.05234 0.00519 -0.00029
F21 -0.04206 -0.00844 0.00781
F22 -0.02267 -0.01568 -0.01769
F23 -0.06312 0.02319 0.00111
F24 -0.00109 -0.01154 -0.00314
Zn1 -0.01477 0.05537 -0.02231
Zn2 -0.00490 0.05673 -0.00719
Zn3 0.00878 0.08690 0.00081
Zn4 0.00364 0.06965 0.00350
Zn5 0.07479 0.05171 0.00832
Zn6 0.00573 0.05720 -0.00116
Zn7 -0.00672 0.08556 -0.00703
Zn8 -0.03875 -0.05872 -0.02141
Zn9 -0.06869 0.04619 0.01494
Zn10 0.03170 -0.05095 -0.02168
Zn11 -0.00187 0.06844 -0.00033
Zn12 0.01439 0.05574 -0.01854
Te1 -0.15499 0.03989 -0.01003
Te2 0.01454 -0.08172 0.01340
Te3 0.00384 0.11353 -0.06757
Te4 0.01355 -0.04699 0.04595
Te5 -0.11087 -0.14944 0.03533
Te6 0.17015 -0.00280 0.03235
Te7 0.06730 -0.04811 0.01961
Te8 -0.01839 -0.07989 0.01993
Te9 -0.06732 -0.04666 0.02238
Te10 -0.16215 -0.01588 0.04092
Te11 -0.04162 -0.01862 0.01004
Te12 0.10396 -0.14553 0.02115
Te13 -0.01269 -0.04350 0.04790
Te14 0.04260 -0.01676 0.00646
Te15 -0.00082 0.11358 -0.06529
Te16 0.15159 0.05201 -0.02287
Ce1 0.00079 -0.03992 -0.01321
Ce2 -0.02352 0.00477 -0.01367
Ce3 -0.04109 -0.00547 -0.03041
Ce4 0.02096 -0.03794 0.00807
Ce5 0.02302 0.00414 -0.01541
Ce6 -0.00114 -0.03799 -0.02130
Ce7 -0.02060 -0.03753 0.00123
Ce8 0.04035 -0.00417 -0.02260
```

A change of one cycle is a polarisation of one electron's charge times that vector over the volume. For the strain xx the phases change by -0.04218, 0.00001, -0.00004 over 2%. Multiplying by the unstrained vectors, dividing by 1300.60 Å³ and by the strain, and taking 1 e/Å² as 16.022 C/m² gives -0.190, 0.000, 0.000 C/m² along x, y and z. Here and below a 3×6 matrix has the polarisation along x, y and z as rows and the strains xx, yy, zz, yz, xz and xy as columns. With the atoms held, and averaged over the symmetry, the piezoelectric tensor e in C/m² is:

```
-0.190   0.117   0.093  -0.009   0.000   0.000
 0.000   0.000   0.000   0.000  -0.026   0.101
 0.000   0.000   0.000   0.000   0.140  -0.030
```

In 1 of the 360 displaced cells the energy misses what the forces imply, by 1.8 meV, so the electrons probably settled in another state there. The force constants include those forces, so the modes and all that rests on them are unreliable, and a soft or imaginary one here doesn't show that the structure is unstable.

The modes at 25 cm⁻¹ (A) and 26 cm⁻¹ (A) can't be told from zero, as the noise in the force constants is worth up to 45 cm⁻¹ there.

The atoms' shifts under a strain go as the inverse of the force constants, so with such a mode they aren't defined, and the relaxed tensor isn't given.

The log of the vibrations tells of the spins and the U.

## Polarisation

The point group 1 is polar. A polarisation has a meaning only against a non-polar reference, and the nearest centrosymmetric arrangement that was found in this cell needs an atom to move by 1.16 Å, so none is given.

## Second harmonics

The second-harmonic coefficients weren't calculated, since third-order perturbation theory was used only without spin.

The error bars are numerical, and rounded up. They leave out the functional's own error, which is usually the larger, and all effects of temperature.

```
Our DFT code, r²SCAN+rVV10+U with spin, the stress and forces of a strained cell: 60 atoms (P1 at rest), 5×3×3 k-points, 500 eV, 3.7 min (median of 12 runs) on one NVIDIA GB200 GPU
```

## Limits

All values are at 0 K, for a single domain.

## Warnings and later runs

These are from the report's output for this calculation, and apply here too.

warning: in 1 of 360 displaced cells the energy misses what the forces imply, by 1.8 meV, probably in another electronic state; so these modes are unreliable, and a soft or imaginary one isn't proof of an instability
